# Searches of neighbouring compositions: CoRe6Au

DFT here is VASP in r²SCAN+rVV10. “The potential” is a learned interatomic potential.

CoRe8Au, as DFT relaxed it:
Pm; a 5.482, b 4.383, c 11.969, α 90.0, β 96.6, γ 90.0
Co 1b 0.968 0.500 0.866
Co 1a 0.034 0.000 0.131
Re 1b 0.259 0.500 0.062
Re 1a 0.533 0.000 0.129
Re 1b 0.775 0.500 0.062
Re 1a 0.234 0.000 0.936
Re 1a 0.739 0.000 0.936
Re 1b 0.471 0.500 0.874
Re 1a 0.935 0.000 0.735
Re 1b 0.154 0.500 0.668
Re 1b 0.684 0.500 0.668
Re 1a 0.126 0.000 0.536
Re 1a 0.645 0.000 0.536
Re 1b 0.869 0.500 0.467
Re 1a 0.841 0.000 0.328
Re 1b 0.067 0.500 0.258
Re 1a 0.330 0.000 0.325
Re 1b 0.563 0.500 0.262
Au 1a 0.435 0.000 0.735
Au 1b 0.369 0.500 0.467
Co has 12 neighbours at 2.66–2.74 Å; Re has 12 neighbours at 2.58–2.91 Å; Au has 12 neighbours at 2.74–2.83 Å.

The relaxation of CoRe8Au on the coarser k-mesh, printed by the script:
step   energy/eV  volume/Å³  force/(eV/Å)  pressure/GPa  cycles
   1  -986.98999    287.057        0.3547        -1.502      36
   2   -987.0229     286.12        0.1032        -0.395      17
   3  -987.02443    285.761        0.0189         0.133      20
   4  -987.02455    285.854        0.0049          0.04      23
   5  -987.00485    285.854        0.1442        -0.307      37
   6  -987.01049    285.437        0.0389        -0.021      15
   7  -987.01066    285.378        0.0143         0.394      17
   8  -987.01073    285.588         0.024          0.05      21
   9  -987.01082    285.608        0.0077         0.206      19
  10  -987.01063    285.795        0.0242         -0.13      17
  11  -987.01084    285.704        0.0041        -0.072      21

VASP's OSZICAR for CoRe8Au, on the final 8×6×3 k-mesh:
       N       E                     dE             d eps       ncg     rms          rms(c)
DAV:   1     0.627888418411E+04    0.62789E+04   -0.20178E+05 73770   0.324E+03
DAV:   2    -0.369307716514E+02   -0.63158E+04   -0.60870E+04 65860   0.130E+03
DAV:   3    -0.104841751642E+04   -0.10115E+04   -0.95678E+03 74000   0.576E+02
DAV:   4    -0.117291347116E+04   -0.12450E+03   -0.11416E+03 74000   0.193E+02
DAV:   5    -0.119901788941E+04   -0.26104E+02   -0.24181E+02 74000   0.674E+01
DAV:   6    -0.120736333509E+04   -0.83454E+01   -0.78873E+01 73650   0.331E+01    0.255E+02
DAV:   7    -0.100869384427E+04    0.19867E+03   -0.22161E+02 62820   0.259E+02    0.143E+02
DAV:   8    -0.104813338961E+04   -0.39440E+02   -0.29220E+02 69250   0.479E+02    0.143E+02
DAV:   9    -0.990286212522E+03    0.57847E+02   -0.79527E+01 68685   0.962E+01    0.411E+01
DAV:  10    -0.986686972080E+03    0.35992E+01   -0.15749E+01 72630   0.764E+01    0.254E+01
DAV:  11    -0.987301785808E+03   -0.61481E+00   -0.55320E+00 63680   0.199E+01    0.133E+01
DAV:  12    -0.987276213374E+03    0.25572E-01   -0.25441E+00 69030   0.242E+01    0.101E+01
DAV:  13    -0.987140053304E+03    0.13616E+00   -0.16783E+00 66080   0.241E+01    0.775E+00
DAV:  14    -0.987072302164E+03    0.67751E-01   -0.87607E-01 68480   0.175E+01    0.526E+00
DAV:  15    -0.987025218671E+03    0.47083E-01   -0.40231E-01 65260   0.112E+01    0.193E+00
DAV:  16    -0.987029956644E+03   -0.47380E-02   -0.84944E-02 69800   0.213E+00    0.136E+00
DAV:  17    -0.987033495920E+03   -0.35393E-02   -0.29440E-02 65370   0.798E-01    0.803E-01
DAV:  18    -0.987038352523E+03   -0.48566E-02   -0.16407E-02 68090   0.115E+00    0.769E-01
DAV:  19    -0.987038148711E+03    0.20381E-03   -0.66096E-03 68610   0.844E-01    0.570E-01
DAV:  20    -0.987038961238E+03   -0.81253E-03   -0.27136E-03 64360   0.341E-01    0.552E-01
DAV:  21    -0.987038983227E+03   -0.21989E-04   -0.22075E-03 66190   0.565E-01    0.350E-01
DAV:  22    -0.987039199575E+03   -0.21635E-03   -0.11387E-03 65950   0.355E-01    0.247E-01
DAV:  23    -0.987039353762E+03   -0.15419E-03   -0.71614E-04 55960   0.347E-01    0.174E-01
DAV:  24    -0.987039459481E+03   -0.10572E-03   -0.49844E-04 52590   0.302E-01    0.134E-01
DAV:  25    -0.987039567194E+03   -0.10771E-03   -0.35362E-04 52670   0.281E-01    0.112E-01
DAV:  26    -0.987039753585E+03   -0.18639E-03   -0.12245E-03 66780   0.612E-01    0.728E-02
DAV:  27    -0.987039822119E+03   -0.68535E-04   -0.24221E-04 49000   0.196E-01    0.719E-02
DAV:  28    -0.987039903127E+03   -0.81008E-04   -0.36670E-04 55090   0.317E-01    0.666E-02
DAV:  29    -0.987040020943E+03   -0.11782E-03   -0.21303E-03 69990   0.821E-01    0.882E-02
DAV:  30    -0.987040088888E+03   -0.67945E-04   -0.51128E-04 52680   0.314E-01    0.800E-02
DAV:  31    -0.987040111533E+03   -0.22645E-04   -0.17005E-04 47230   0.204E-01    0.693E-02
DAV:  32    -0.987040118182E+03   -0.66486E-05   -0.34648E-05 35810   0.527E-02    0.520E-02
DAV:  33    -0.987040133938E+03   -0.15756E-04   -0.42142E-04 55490   0.349E-01    0.462E-02
DAV:  34    -0.987040145590E+03   -0.11653E-04   -0.33104E-05 38140   0.744E-02    0.261E-02
DAV:  35    -0.987040148117E+03   -0.25270E-05   -0.27977E-05 32250   0.933E-02
   1 F= -.98704015E+03 E0= -.98701085E+03  d E =-.585964E-01  mag=    -0.4480

The lowest states of the two searches for CoRe7Au, in the potential:
group  atoms  Å³/atom  meV/atom
P-3m1     18    14.57       0.0
P3m1      18    14.58       3.0
P3m1      18    14.58       6.0
R3m       18    14.58       6.1
P3m1      18    14.57       6.4
R3m       18    14.59       9.7
Pm        18    14.34      29.2
Pm        18    14.38      29.5
Pm        18    14.33      29.9
Pm        18    14.35      31.7
Pm        18    14.34      31.7
Ama2      18    14.49      32.0

The lowest of them:
P-3m1; a 2.758, b 2.758, c 39.827, α 90.0, β 90.0, γ 120.0
Co 2d 0.667 0.333 0.087
Re 2d 0.333 0.667 0.807
Re 2d 0.667 0.333 0.863
Re 2d 0.333 0.667 0.472
Re 2d 0.667 0.333 0.752
Re 2d 0.667 0.333 0.640
Re 2d 0.333 0.667 0.584
Re 2d 0.333 0.667 0.696
Au 2d 0.667 0.333 0.968
Co has 12 neighbours at 2.54–2.76 Å; Re has 12 neighbours at 2.54–2.76 Å; Au has 12 neighbours at 2.71–2.99 Å.

The lowest states of the two searches for CoRe5Au, in the potential:
group  atoms  Å³/atom  meV/atom
P3m1      21    14.53       0.0
R3m       21    14.53       3.4
Cm        21    14.54       4.1
P3m1      21    14.53       5.4
R3m       21    14.54       5.7
R3m       21    14.54       6.7
Pbcm      28    14.42      25.0
Pm        28    14.35      25.7
Pm        28    14.43      26.5
Pm        28    14.41      27.0
Pm        28    14.41      28.9
Pm        28    14.43      30.0

The lowest of them:
P3m1; a 2.757, b 2.757, c 46.342, α 90.0, β 90.0, γ 120.0
Co 1a 0.000 0.000 0.526
Co 1b 0.333 0.667 0.377
Co 1a 0.000 0.000 0.803
Re 1c 0.667 0.333 0.238
Re 1b 0.333 0.667 0.190
Re 1c 0.667 0.333 0.142
Re 1b 0.333 0.667 0.094
Re 1c 0.667 0.333 0.045
Re 1b 0.333 0.667 0.998
Re 1b 0.333 0.667 0.286
Re 1b 0.333 0.667 0.569
Re 1c 0.667 0.333 0.334
Re 1a 0.000 0.000 0.616
Re 1b 0.333 0.667 0.903
Re 1c 0.667 0.333 0.760
Re 1a 0.000 0.000 0.713
Re 1b 0.333 0.667 0.665
Re 1c 0.667 0.333 0.949
Au 1b 0.333 0.667 0.478
Au 1c 0.667 0.333 0.424
Au 1c 0.667 0.333 0.851
Co has 12 neighbours at 2.54–2.76 Å; Re has 12 neighbours at 2.54–2.88 Å; Au has 12 neighbours at 2.71–2.98 Å.

The lowest of them:
Cm; a 4.783, b 2.761, c 53.612, α 90.0, β 90.0, γ 90.0
Co 2a 0.021 0.000 0.793
Co 2a 0.020 0.000 0.636
Re 2a 0.191 0.500 0.997
Re 2a 0.189 0.500 0.831
Re 2a 0.023 0.000 0.873
Re 2a 0.190 0.500 0.914
Re 2a 0.024 0.000 0.956
Re 2a 0.188 0.500 0.755
Re 2a 0.187 0.500 0.673
Re 2a 0.021 0.000 0.714
Re 2a 0.027 0.000 0.288
Re 2a 0.194 0.500 0.329
Re 2a 0.027 0.000 0.371
Re 2a 0.194 0.500 0.411
Re 2a 0.193 0.500 0.246
Re 2a 0.025 0.000 0.039
Re 2a 0.192 0.500 0.080
Re 2a 0.026 0.000 0.122
Re 2a 0.193 0.500 0.163
Re 2a 0.026 0.000 0.205
Au 2a 0.022 0.000 0.548
Au 2a 0.186 0.500 0.595
Au 2a 0.191 0.500 0.502
Au 2a 0.028 0.000 0.456
Co has 12 neighbours at 2.54–2.76 Å; Re has 12 neighbours at 2.54–2.87 Å; Au has 12 neighbours at 2.71–2.97 Å.

The lowest of them:
C2/c; a 10.303, b 9.434, c 6.974, α 90.0, β 96.9, γ 90.0
Co 8f 0.834 0.417 0.416
Re 8f 0.754 0.332 0.750
Re 8f 0.086 0.828 0.412
Re 8f 0.672 0.587 0.585
Re 8f 0.084 0.336 0.419
Re 4e 0.000 0.583 0.250
Au 4e 0.000 0.083 0.250
Co has 12 neighbours at 2.68–2.73 Å; Re has 12 neighbours at 2.59–2.82 Å; Au has 12 neighbours at 2.74–2.76 Å.

The lowest states of the two searches for CoRe8Au, in the potential:
group  atoms  Å³/atom  meV/atom
Pm        20    14.35       0.0
Pm        20    14.41       1.0
P21/m     20    14.36       2.2
P21/m     20    14.36       2.2
P21/m     20    14.41       2.5
Pm        10    14.37       2.6
Pm        10    14.37       2.6
Pm        20    14.38       3.0
P-1       20    14.37       3.2
Pmm2      20    14.37       4.4
Pmn21     20    14.36       4.4
Pm        20    14.38       4.8

The lowest of them:
Pm; a 5.492, b 4.394, c 11.975, α 90.0, β 96.6, γ 90.0
Co 1b 0.968 0.500 0.865
Co 1a 0.034 0.000 0.131
Re 1b 0.259 0.500 0.062
Re 1a 0.533 0.000 0.129
Re 1b 0.775 0.500 0.063
Re 1a 0.233 0.000 0.936
Re 1a 0.739 0.000 0.936
Re 1b 0.470 0.500 0.873
Re 1a 0.935 0.000 0.734
Re 1b 0.156 0.500 0.668
Re 1b 0.682 0.500 0.668
Re 1a 0.128 0.000 0.536
Re 1a 0.644 0.000 0.535
Re 1b 0.869 0.500 0.468
Re 1a 0.840 0.000 0.329
Re 1b 0.067 0.500 0.259
Re 1a 0.329 0.000 0.327
Re 1b 0.564 0.500 0.262
Au 1a 0.436 0.000 0.734
Au 1b 0.369 0.500 0.467
Co has 12 neighbours at 2.68–2.75 Å; Re has 12 neighbours at 2.60–2.89 Å; Au has 12 neighbours at 2.74–2.83 Å.

The lowest states of the two searches for Co2Re7Au, in the potential:
group  atoms  Å³/atom  meV/atom
Pm        20    14.01       0.0
Pm        20    14.04       8.2
P21/m     20    13.95       8.9
Pm        20    13.95      10.4
Pm        20    14.00      10.4
Pm        20    14.03      10.5
Pm        20    14.03      10.5
Pm        20    13.96      11.1
Pm        20    14.04      11.3
Pm        20    14.04      11.3
Pm        20    14.03      11.9
Pm        20    14.02      11.9

The lowest of them:
Pm; a 4.706, b 4.346, c 13.704, α 90.0, β 90.0, γ 90.0
Co 1a 0.657 0.000 0.109
Co 1a 0.669 0.000 0.499
Co 1b 0.329 0.500 0.698
Co 1b 0.330 0.500 0.306
Re 1b 0.335 0.500 0.893
Re 1b 0.831 0.500 0.600
Re 1a 0.168 0.000 0.403
Re 1b 0.335 0.500 0.501
Re 1b 0.826 0.500 0.795
Re 1a 0.665 0.000 0.304
Re 1a 0.170 0.000 0.207
Re 1b 0.339 0.500 0.113
Re 1b 0.832 0.500 0.401
Re 1a 0.658 0.000 0.893
Re 1a 0.169 0.000 0.599
Re 1b 0.820 0.500 0.207
Re 1a 0.662 0.000 0.694
Re 1a 0.171 0.000 0.796
Au 1b 0.821 0.500 0.004
Au 1a 0.171 0.000 0.005
Co has 12 neighbours at 2.64–2.95 Å; Re has 11 or 12 neighbours at 2.60–3.01 Å; Au has 12 neighbours at 2.70–2.87 Å.
